# A search for the whole electrode reaction for S2: Pd2SCl6

Its self-consistent runs, the preliminary ones and those for corrections included. Energies and band edges depend on the cutoff and k-points, and different programs and functionals share no zero
| Program | Functional | Cutoff (eV) | Cell | Å³/atom | k-points | Energy (eV) | Pressure (GPa) | Largest force (eV/Å) |
| --- | --- | --- | --- | --- | --- | --- | --- | --- |
| VASP | r2scan+rvv10 (spin) | 500 | Pd4Cl12 | 22.965 | 8 | −163.39040 |  | 0.1350 |
| VASP | r2scan+rvv10 | 600 | Pd4Cl12 | 22.005 | 8 | −163.50914 | 0.008 | 0.0226 |
| VASP | r2scan+rvv10 | 600 | Pd4Cl12 | 22.005 | 34 | −163.50236 | 0.116 | 0.0258 |
| VASP | r2scan+rvv10 | 600 | Pd4Cl12 | 22.005 | 22 | −163.50600 | 0.112 | 0.0243 |
| VASP | r2scan+rvv10 (spin) | 500 | S8Cl8 | 29.700 | 7 | −112.47237 |  | 0.0661 |
| VASP | r2scan+rvv10 | 600 | S8Cl8 | 26.395 | 6 | −112.66416 | 0.005 | 0.0135 |
| VASP | r2scan+rvv10 | 600 | S8Cl8 | 26.395 | 20 | −112.66471 | 0.078 | 0.0139 |
| VASP | r2scan+rvv10 (spin) | 500 | Pd2S2Cl2 | 23.618 | 26 | −72.41233 |  | 0.1778 |
| VASP | r2scan+rvv10 | 600 | Pd2S2Cl2 | 20.806 | 26 | −72.57368 | −0.013 | 0.0114 |
| VASP | r2scan+rvv10 | 600 | Pd2S2Cl2 | 20.764 | 26 | −72.57364 | 0.024 | 0.0024 |
| VASP | r2scan+rvv10 | 600 | Pd2S2Cl2 | 20.764 | 100 | −72.57610 | 0.114 | 0.0068 |
| VASP | r2scan+rvv10 | 600 | Pd2S2Cl2 | 20.764 | 91 | −72.57614 | 0.126 | 0.0068 |
| VASP | r2scan+rvv10 (spin) | 500 | Li1Cl1 | 16.998 | 10 | −14.03082 |  | 0.0000 |
| VASP | r2scan+rvv10 | 600 | Li1Cl1 | 16.451 | 10 | −14.03993 | −0.006 | 0.0000 |
| VASP | r2scan+rvv10 | 600 | Li1Cl1 | 16.451 | 35 | −14.04104 | 0.012 | 0.0000 |
| VASP | r2scan+rvv10 (spin) | 500 | Li2Pd1 | 13.641 | 20 | −30.06655 |  | 0.0000 |
| VASP | r2scan+rvv10 | 600 | Li2Pd1 | 13.631 | 25 | −30.12245 | 0.042 | 0.0000 |
| VASP | r2scan+rvv10 (spin) | 500 | Li2Pd1 | 13.631 | 70 | −30.10311 |  | 0.0000 |
| VASP | r2scan+rvv10 | 500 | Li2Pd1 | 13.631 | 70 | −30.10311 |  | 0.0000 |
| VASP | r2scan+rvv10 | 600 | Li2Pd1 | 13.631 | 231 | −30.13179 | −0.153 | 0.0000 |
| VASP | r2scan+rvv10 (spin) | 500 | Li2S1 | 15.193 | 10 | −20.48585 |  | 0.0000 |
| VASP | r2scan+rvv10 | 600 | Li2S1 | 15.218 | 8 | −20.48852 | 0.004 | 0.0000 |
| VASP | r2scan+rvv10 | 600 | Li2S1 | 15.218 | 22 | −20.49586 | −0.152 | 0.0000 |
